# A search for the first reaction for F1-1: Na9CaCu9Hg6Pd2Br36

Its self-consistent runs, the preliminary ones and those for corrections included. Energies and band edges depend on the cutoff and k-points, and different programs and functionals share no zero
| Program | Functional | Cutoff (eV) | Cell | Å³/atom | k-points | Energy (eV) | Pressure (GPa) | Largest force (eV/Å) |
| --- | --- | --- | --- | --- | --- | --- | --- | --- |
| VASP | r2scan+rvv10 (spin) | 500 | Br4Cu3 | 24.373 | 6 | −86.81515 |  | 0.0419 |
| VASP | r2scan+rvv10 | 600 | Br4Cu3 | 23.673 | 8 | −86.79821 | 0.002 | 0.0011 |
| VASP | r2scan+rvv10 (spin) | 500 | Br4Cu3 | 23.673 | 10 | −86.76819 |  | 0.0186 |
| VASP | r2scan+rvv10 | 500 | Br4Cu3 | 23.673 | 10 | −86.76499 |  | 0.0056 |
| VASP | r2scan+rvv10 (spin) | 500 | Br4Cu3 | 23.673 | 18 | −86.76785 |  | 0.0176 |
| VASP | r2scan+rvv10 (spin) | 500 | Br8Cu6 | 23.673 | 13 | −173.54582 |  | 0.0093 |
| VASP | r2scan+rvv10 | 500 | Br4Cu3 | 23.673 | 14 | −86.76822 |  | 0.0040 |
| VASP | r2scan+rvv10 (spin) | 600 | Br4Cu3 | 23.673 | 20 | −86.77556 | 0.049 | 0.0066 |
| VASP | r2scan+rvv10 (spin) | 600 | Br4Cu3 | 23.673 | 20 | −86.77556 | 0.066 | 0.0067 |
| VASP | r2scan+rvv10 (spin) | 500 | Hg2Br4 | 34.572 | 9 | −152.83681 |  | 0.0221 |
| VASP | r2scan+rvv10 | 600 | Hg2Br4 | 32.119 | 7 | −152.87808 | 0.015 | 0.0023 |
| VASP | r2scan+rvv10 | 600 | Hg2Br4 | 32.093 | 7 | −152.87812 | 0.001 | 0.0008 |
| VASP | r2scan+rvv10 | 600 | Hg2Br4 | 32.093 | 32 | −152.90248 | −0.039 | 0.0151 |
| VASP | r2scan+rvv10 (spin) | 500 | Na1Br1 | 26.321 | 10 | −19.96829 |  | 0.0000 |
| VASP | r2scan+rvv10 | 600 | Na1Br1 | 25.461 | 8 | −19.97009 | 0.025 | 0.0000 |
| VASP | r2scan+rvv10 | 600 | Na1Br1 | 25.461 | 20 | −19.97332 | 0.043 | 0.0000 |
| VASP | r2scan+rvv10 (spin) | 500 | Pd4Br8 | 29.590 | 8 | −193.35502 |  | 0.1436 |
| VASP | r2scan+rvv10 | 600 | Pd4Br8 | 26.268 | 6 | −193.61720 | −0.023 | 0.0085 |
| VASP | r2scan+rvv10 | 600 | Pd4Br8 | 25.935 | 6 | −193.64694 | 0.055 | 0.0117 |
| VASP | r2scan+rvv10 | 600 | Pd4Br8 | 25.935 | 24 | −193.62685 | 0.113 | 0.0364 |
| VASP | r2scan+rvv10 (spin) | 500 | Hg3Pd5 | 16.907 | 14 | −253.15297 |  | 0.0484 |
| VASP | r2scan+rvv10 | 600 | Hg3Pd5 | 16.620 | 16 | −253.24622 | 0.018 | 0.0045 |
| VASP | r2scan+rvv10 (spin) | 500 | Hg3Pd5 | 16.620 | 39 | −253.19622 |  | 0.0222 |
| VASP | r2scan+rvv10 | 500 | Hg3Pd5 | 16.620 | 39 | −253.19622 |  | 0.0191 |
| VASP | r2scan+rvv10 | 600 | Hg3Pd5 | 16.620 | 64 | −253.26907 | −0.194 | 0.0175 |
| VASP | r2scan+rvv10 (spin) | 500 | Na6Ca1Br8 | 28.276 | 3 | −164.50874 |  | 0.0333 |
| VASP | r2scan+rvv10 | 600 | Na6Ca1Br8 | 27.272 | 3 | −164.52958 | 0.038 | 0.0033 |
| VASP | r2scan+rvv10 | 600 | Na6Ca1Br8 | 27.272 | 8 | −164.55187 | 0.036 | 0.0058 |
| VASP | r2scan+rvv10 | 600 | O1H2 | 650.000 | 1 | −15.06425 | −0.002 | 0.0013 |
| VASP | r2scan+rvv10 | 600 | O1H2 | 650.000 | 1 | −15.06426 | −0.002 | 0.0012 |
| VASP | r2scan+rvv10 (spin) | 500 | H24O12 | 7.553 | 6 | −189.25167 |  | 0.1471 |
| VASP | r2scan+rvv10 | 600 | H24O12 | 7.623 | 6 | −189.36404 | 0.038 | 0.0118 |
| VASP | r2scan+rvv10 | 600 | H24O12 | 7.623 | 16 | −189.36405 | −0.232 | 0.0119 |
| VASP | r2scan+rvv10 (spin) | 500 | H24O12 | 7.799 | 6 | −189.14530 |  | 0.1302 |
| VASP | r2scan+rvv10 | 600 | H24O12 | 7.701 | 6 | −189.29031 | 0.011 | 0.0062 |
| VASP | r2scan+rvv10 | 600 | H24O12 | 7.701 | 18 | −189.29003 | −0.193 | 0.0065 |
| VASP | r2scan+rvv10 (spin) | 500 | H8O4 | 6.227 | 12 | −63.04217 |  | 0.1829 |
| VASP | r2scan+rvv10 | 600 | H8O4 | 6.064 | 12 | −63.09340 | 0.126 | 0.0226 |
| VASP | r2scan+rvv10 | 600 | H8O4 | 6.064 | 40 | −63.09294 | −0.169 | 0.0225 |
| VASP | r2scan+rvv10 (spin) | 500 | Ca2H16Br4O8 | 11.813 | 10 | −216.64332 |  | 0.2168 |
| VASP | r2scan+rvv10 | 600 | Ca2H16Br4O8 | 11.298 | 7 | −216.82250 | −0.001 | 0.0174 |
| VASP | r2scan+rvv10 | 600 | Ca2H16Br4O8 | 11.298 | 36 | −216.82493 | −0.118 | 0.0174 |
| VASP | r2scan+rvv10 (spin) | 500 | Ca4H8Br8O4 | 17.793 | 8 | −242.64659 |  | 0.1814 |
| VASP | r2scan+rvv10 | 600 | Ca4H8Br8O4 | 16.986 | 6 | −242.78903 | 0.064 | 0.0222 |
| VASP | r2scan+rvv10 | 600 | Ca4H8Br8O4 | 16.986 | 18 | −242.80400 | 0.007 | 0.0236 |
| VASP | r2scan+rvv10 (spin) | 500 | Hg1Pd3 | 16.171 | 12 | −112.62493 |  | 0.0000 |
| VASP | r2scan+rvv10 | 600 | Hg1Pd3 | 15.916 | 21 | −112.62459 | −0.029 | 0.0000 |
| VASP | r2scan+rvv10 (spin) | 500 | Hg1Pd3 | 15.916 | 48 | −112.59358 |  | 0.0000 |
| VASP | r2scan+rvv10 | 500 | Hg1Pd3 | 15.916 | 48 | −112.59358 |  | 0.0000 |
| VASP | r2scan+rvv10 | 600 | Hg1Pd3 | 15.916 | 180 | −112.63591 | −0.100 | 0.0000 |
| VASP | r2scan+rvv10 (spin) | 500 | Ca1H12Br2O6 | 11.081 | 10 | −139.96001 |  | 0.1537 |
| VASP | r2scan+rvv10 | 600 | Ca1H12Br2O6 | 10.419 | 6 | −140.08727 | 0.066 | 0.0203 |
| VASP | r2scan+rvv10 | 600 | Ca1H12Br2O6 | 10.419 | 23 | −140.09118 | −0.075 | 0.0201 |
| VASP | r2scan+rvv10 (spin) | 500 | Cu1Br2 | 26.132 | 21 | −37.89992 |  | 0.0207 |
| VASP | r2scan+rvv10 (spin) | 600 | Cu1Br2 | 25.217 | 21 | −37.93072 | −0.018 | 0.0063 |
| VASP | r2scan+rvv10 (spin) | 600 | Cu1Br2 | 25.122 | 21 | −37.93105 | 0.013 | 0.0013 |
| VASP | r2scan+rvv10 (spin) | 600 | Cu1Br2 | 25.122 | 117 | −37.93084 | 0.036 | 0.0017 |
| VASP | r2scan+rvv10 | 500 | Cu1Br2 | 25.122 | 36 | −37.80992 |  | 0.0084 |
| VASP | r2scan+rvv10 (spin) | 500 | Cu1Br2 | 25.122 | 36 | −37.93491 |  | 0.0014 |
| VASP | r2scan+rvv10 (spin) | 500 | Cu2Br4 | 25.122 | 34 | −75.84621 |  | 0.0132 |
| VASP | r2scan+rvv10 (spin) | 500 | Cu1Br2 | 25.122 | 41 | −37.93497 |  | 0.0012 |
| VASP | r2scan+rvv10 (spin) | 500 | Cu2Br4 | 25.122 | 21 | −75.87163 |  | 0.0099 |
| VASP | r2scan+rvv10 (spin) | 500 | Cu2Br4 | 25.122 | 28 | −75.88803 |  | 0.0115 |
| VASP | r2scan+rvv10 (spin) | 500 | Cu1Br2 | 25.122 | 50 | −37.93508 |  | 0.0010 |
| VASP | r2scan+rvv10 (spin) | 500 | Cu2Br4 | 25.122 | 37 | −75.85666 |  | 0.0209 |
| VASP | r2scan+rvv10 (spin) | 500 | Cu1Br2 | 25.122 | 46 | −37.93512 |  | 0.0007 |
| VASP | r2scan+rvv10 (spin) | 600 | Cu2Br4 | 25.122 | 50 | −75.88121 | −0.038 | 0.0110 |
| VASP | r2scan+rvv10 (spin) | 500 | Cu1Br2 | 26.132 | 57 | −37.90015 |  | 0.0210 |
| VASP | r2scan+rvv10 (spin) | 500 | Cu2Br4 | 26.132 | 34 | −75.85753 |  | 0.0291 |
| VASP | r2scan+rvv10 (spin) | 500 | Cu1Br2 | 26.132 | 60 | −37.90014 |  | 0.0207 |
| VASP | r2scan+rvv10 (spin) | 600 | Cu2Br4 | 24.938 | 13 | −75.88659 | −0.019 | 0.0042 |
| VASP | r2scan+rvv10 (spin) | 600 | Cu2Br4 | 24.890 | 17 | −75.88864 | 0.009 | 0.0015 |
| VASP | r2scan+rvv10 (spin) | 600 | Cu2Br4 | 24.890 | 43 | −75.88855 | 0.021 | 0.0007 |
| VASP | r2scan+rvv10 (spin) | 500 | Br3Cu2 | 25.634 | 15 | −62.24833 |  | 0.0645 |
| VASP | r2scan+rvv10 | 600 | Br3Cu2 | 24.327 | 19 | −62.25637 | 0.004 | 0.0127 |
| VASP | r2scan+rvv10 (spin) | 500 | Br3Cu2 | 24.327 | 26 | −62.25817 |  | 0.0196 |
| VASP | r2scan+rvv10 | 500 | Br3Cu2 | 24.327 | 26 | −62.24732 |  | 0.0163 |
| VASP | r2scan+rvv10 (spin) | 500 | Br3Cu2 | 24.327 | 26 | −62.24732 |  | 0.0152 |
| VASP | r2scan+rvv10 (spin) | 500 | Br6Cu4 | 24.327 | 24 | −124.51772 |  | 0.0254 |
| VASP | r2scan+rvv10 | 500 | Br3Cu2 | 24.327 | 30 | −62.25774 |  | 0.0250 |
| VASP | r2scan+rvv10 (spin) | 600 | Br3Cu2 | 24.327 | 77 | −62.25594 | 0.063 | 0.0241 |
| VASP | r2scan+rvv10 (spin) | 500 | Cu1Pd1 | 13.234 | 19 | −31.80326 |  | 0.0000 |
| VASP | r2scan+rvv10 | 600 | Cu1Pd1 | 13.066 | 40 | −31.85589 | 0.115 | 0.0000 |
| VASP | r2scan+rvv10 (spin) | 500 | Cu1Pd1 | 13.066 | 70 | −31.84622 |  | 0.0000 |
| VASP | r2scan+rvv10 | 500 | Cu1Pd1 | 13.066 | 70 | −31.84622 |  | 0.0000 |
| VASP | r2scan+rvv10 | 600 | Cu1Pd1 | 13.066 | 168 | −31.85697 | 0.008 | 0.0000 |
